# More states and competing phases in DFT: Al2ZnW3O13

DFT here is VASP in r²SCAN+rVV10.

The counts of neighbours here take only the O within 1.2 times a cation's shortest bond, which can leave out W's longest bonds.

S11, as DFT relaxed it:
P1; a 7.502, b 7.659, c 8.786, α 73.2, β 68.8, γ 76.9
Al 0.052 0.623 0.518
Al 0.891 0.380 0.403
Al 0.538 0.620 0.518
Al 0.405 0.382 0.403
Zn 0.703 0.595 0.135
Zn 0.239 0.408 0.786
W 0.205 0.591 0.140
W 0.738 0.413 0.781
W 0.627 0.016 0.170
W 0.831 0.975 0.763
W 0.128 0.028 0.158
W 0.332 0.987 0.752
O 0.423 0.808 0.642
O 0.562 0.991 0.781
O 0.943 0.566 0.201
O 0.999 0.438 0.720
O 0.672 0.549 0.925
O 0.140 0.431 0.384
O 0.803 0.573 0.536
O 0.523 0.194 0.279
O 0.019 0.191 0.284
O 0.880 0.019 0.144
O 0.705 0.183 0.925
O 0.596 0.806 0.328
O 0.242 0.821 0.996
O 0.924 0.812 0.636
O 0.067 0.980 0.780
O 0.426 0.554 0.202
O 0.517 0.448 0.719
O 0.269 0.456 0.995
O 0.643 0.431 0.391
O 0.301 0.572 0.530
O 0.844 0.207 0.612
O 0.346 0.196 0.593
O 0.384 0.017 0.141
O 0.194 0.156 0.929
O 0.101 0.796 0.309
O 0.747 0.848 0.991
Al has 6 O at 1.84–2.00 Å; Zn has 5 O at 2.00–2.18 Å; W has 5 O at 1.74–2.11 Å, not counting any longer bonds.

The relaxation of S11 on the coarser k-mesh, printed by the script:
step   energy/eV  volume/Å³  force/(eV/Å)  pressure/GPa  cycles
   1  -607.35992     447.32        0.5793         1.023      10
   2  -607.42038     446.77        0.3338         0.033      13
   3  -607.40004    446.615        0.3566        -0.516      12
   4  -607.43655    446.183        0.1102        -0.067      12
   5  -607.40832    446.161         0.232         0.025      13
   6  -607.44618    446.228        0.0573         0.047      14
   7  -607.44138    446.453        0.1268          0.01      11
   8  -607.44775    446.303        0.0408         0.019      11
   9  -607.44773    446.335        0.0409         -0.07      14
  10   -607.4483    446.242        0.0199        -0.034      15

VASP's OSZICAR for S11, on the final 4×3×3 k-mesh:
       N       E                     dE             d eps       ncg     rms          rms(c)
DAV:   1    -0.607631121536E+03   -0.60763E+03   -0.98426E+00 11520   0.308E+01    0.101E+02
DAV:   2    -0.607438375066E+03    0.19275E+00   -0.10169E+00 11992   0.251E+01    0.622E+01
DAV:   3    -0.607473609148E+03   -0.35234E-01   -0.25463E-01 12816   0.699E+00    0.360E+00
DAV:   4    -0.607442780661E+03    0.30828E-01   -0.65782E-02 12536   0.376E+00    0.633E-01
DAV:   5    -0.607443715231E+03   -0.93457E-03   -0.20799E-02 12096   0.668E-01    0.828E-01
DAV:   6    -0.607443660705E+03    0.54526E-04   -0.18134E-03 12440   0.408E-01    0.202E-01
DAV:   7    -0.607443808680E+03   -0.14797E-03   -0.63903E-04 11568   0.145E-01    0.796E-02
DAV:   8    -0.607443840516E+03   -0.31836E-04   -0.62930E-05  8448   0.667E-02    0.677E-02
DAV:   9    -0.607443836012E+03    0.45038E-05   -0.39507E-05  7000   0.459E-02
   1 F= -.60744384E+03 E0= -.60744384E+03  d E =-.746696E-34

S14, as DFT relaxed it:
P1; a 7.251, b 7.373, c 9.399, α 81.8, β 81.5, γ 61.2
Al 0.267 0.909 0.003
Al 0.908 0.519 0.507
Al 0.827 0.190 0.005
Al 0.707 0.629 0.001
Zn 0.648 0.267 0.502
Zn 0.305 0.833 0.479
W 0.064 0.306 0.233
W 0.478 0.511 0.771
W 0.580 0.965 0.252
W 0.379 0.482 0.240
W 0.154 0.339 0.767
W 0.965 0.843 0.760
O 0.225 0.714 0.137
O 0.306 0.104 0.871
O 0.766 0.813 0.881
O 0.472 0.689 0.900
O 0.057 0.126 0.115
O 0.768 0.001 0.125
O 0.404 0.354 0.659
O 0.285 0.041 0.339
O 0.551 0.186 0.353
O 0.980 0.633 0.641
O 0.256 0.777 0.671
O 0.129 0.473 0.356
O 0.633 0.415 0.118
O 0.911 0.539 0.127
O 0.503 0.847 0.113
O 0.031 0.970 0.898
O 0.625 0.279 0.880
O 0.901 0.402 0.893
O 0.434 0.572 0.389
O 0.717 0.761 0.386
O 0.837 0.046 0.629
O 0.088 0.267 0.616
O 0.874 0.337 0.392
O 0.669 0.522 0.627
O 0.187 0.550 0.861
O 0.339 0.276 0.145
Al has 6 O at 1.81–2.03 Å; Zn has 3 or 5 O at 1.82–2.24 Å; W has 5 or 6 O at 1.76–2.07 Å, not counting any longer bonds.

The relaxation of S14 on the coarser k-mesh, printed by the script:
step   energy/eV  volume/Å³  force/(eV/Å)  pressure/GPa  cycles
   1  -607.54656    434.152        0.5247         1.013      10
   2  -607.58192    433.707        0.0613         0.002      14
   3  -607.58234    433.904        0.0494             0      16
   4  -607.58338     433.82        0.0097        -0.034      15

VASP's OSZICAR for S14, on the final 4×4×3 k-mesh:
       N       E                     dE             d eps       ncg     rms          rms(c)
DAV:   1    -0.607737672802E+03   -0.60774E+03   -0.95781E+00 15688   0.301E+01    0.103E+02
DAV:   2    -0.607583560284E+03    0.15411E+00   -0.93832E-01 16808   0.241E+01    0.649E+01
DAV:   3    -0.607616126155E+03   -0.32566E-01   -0.21300E-01 17024   0.797E+00    0.137E+00
DAV:   4    -0.607585070419E+03    0.31056E-01   -0.65114E-02 17200   0.487E+00    0.571E-01
DAV:   5    -0.607586248796E+03   -0.11784E-02   -0.17426E-02 15592   0.526E-01    0.121E+00
DAV:   6    -0.607586136072E+03    0.11272E-03   -0.13787E-03 16968   0.417E-01    0.469E-01
DAV:   7    -0.607586308234E+03   -0.17216E-03   -0.66445E-04 15864   0.179E-01    0.188E-01
DAV:   8    -0.607586324639E+03   -0.16405E-04   -0.89930E-05 13016   0.129E-01    0.510E-02
DAV:   9    -0.607586332007E+03   -0.73675E-05   -0.23809E-05  7688   0.470E-02
   1 F= -.60758633E+03 E0= -.60758633E+03  d E =-.445684E-32

S17, as DFT relaxed it:
P1; a 4.981, b 9.993, c 10.302, α 113.7, β 103.6, γ 99.3
Al 0.148 0.219 0.716
Al 0.008 0.997 0.985
Al 0.160 0.925 0.418
Al 0.142 0.421 0.414
Zn 0.160 0.718 0.718
Zn 0.031 0.500 0.978
W 0.538 0.137 0.309
W 0.749 0.921 0.643
W 0.639 0.748 0.063
W 0.546 0.643 0.315
W 0.723 0.413 0.637
W 0.641 0.254 0.059
O 0.478 0.864 0.441
O 0.340 0.668 0.147
O 0.796 0.121 0.734
O 0.813 0.211 0.493
O 0.611 0.966 0.208
O 0.027 0.394 0.777
O 0.857 0.776 0.276
O 0.093 0.020 0.585
O 0.366 0.243 0.903
O 0.441 0.308 0.672
O 0.942 0.860 0.047
O 0.233 0.057 0.347
O 0.708 0.070 0.980
O 0.452 0.352 0.434
O 0.318 0.148 0.123
O 0.717 0.600 0.730
O 0.829 0.729 0.504
O 0.607 0.468 0.208
O 0.029 0.913 0.803
O 0.835 0.275 0.269
O 0.042 0.502 0.572
O 0.344 0.735 0.919
O 0.460 0.839 0.683
O 0.959 0.359 0.059
O 0.251 0.564 0.361
O 0.690 0.566 0.981
Al has 4 or 5 O at 1.74–1.96 Å; Zn has 4 O at 1.91–2.07 Å; W has 4 or 5 O at 1.73–2.09 Å, not counting any longer bonds.

The relaxation of S17 on the coarser k-mesh, printed by the script:
step   energy/eV  volume/Å³  force/(eV/Å)  pressure/GPa  cycles
   1  -607.17723    437.948        0.5734         0.905      12
   2  -607.21122    436.712        0.1141        -0.012      13
   3   -607.2027    437.302          0.16        -0.124      12
   4  -607.21209    436.984        0.0604             0      12
   5  -607.21353    436.979        0.0269         0.004      14

VASP's OSZICAR for S17, on the final 5×3×3 k-mesh:
       N       E                     dE             d eps       ncg     rms          rms(c)
DAV:   1    -0.607382867881E+03   -0.60738E+03   -0.91093E+00 14176   0.308E+01    0.103E+02
DAV:   2    -0.607210668080E+03    0.17220E+00   -0.99660E-01 14232   0.279E+01    0.640E+01
DAV:   3    -0.607256607354E+03   -0.45939E-01   -0.19559E-01 14920   0.108E+01    0.206E+00
DAV:   4    -0.607212774235E+03    0.43833E-01   -0.76542E-02 15496   0.590E+00    0.683E-01
DAV:   5    -0.607214877271E+03   -0.21030E-02   -0.24769E-02 14560   0.670E-01    0.122E+00
DAV:   6    -0.607214724040E+03    0.15323E-03   -0.15700E-03 15232   0.350E-01    0.507E-01
DAV:   7    -0.607214862475E+03   -0.13843E-03   -0.11911E-03 15056   0.276E-01    0.256E-01
DAV:   8    -0.607214816990E+03    0.45484E-04   -0.19147E-04 13112   0.135E-01    0.128E-01
DAV:   9    -0.607214807767E+03    0.92237E-05   -0.98559E-05 11968   0.509E-02
   1 F= -.60721481E+03 E0= -.60721481E+03  d E =-.164107E-24

S22, as DFT relaxed it:
P1; a 7.329, b 7.367, c 9.524, α 80.6, β 85.1, γ 60.7
Al 0.242 0.011 0.960
Al 0.064 0.741 0.984
Al 0.790 0.182 0.979
Al 0.363 0.306 0.987
Zn 0.733 0.351 0.478
Zn 0.096 0.675 0.481
W 0.653 0.972 0.737
W 0.498 0.530 0.202
W 0.969 0.475 0.751
W 0.477 0.643 0.739
W 0.682 0.850 0.228
W 0.174 0.031 0.251
O 0.266 0.801 0.868
O 0.882 0.699 0.110
O 0.187 0.211 0.087
O 0.296 0.529 0.092
O 0.837 0.959 0.876
O 0.994 0.228 0.858
O 0.654 0.613 0.320
O 0.891 0.770 0.649
O 0.742 0.488 0.638
O 0.395 0.018 0.327
O 0.233 0.754 0.316
O 0.475 0.898 0.652
O 0.550 0.385 0.871
O 0.416 0.102 0.866
O 0.126 0.518 0.878
O 0.036 0.973 0.076
O 0.722 0.382 0.099
O 0.599 0.108 0.098
O 0.327 0.637 0.610
O 0.133 0.403 0.599
O 0.973 0.172 0.367
O 0.828 0.856 0.360
O 0.636 0.184 0.619
O 0.516 0.351 0.353
O 0.437 0.824 0.109
O 0.711 0.661 0.846
Al has 6 O at 1.82–1.97 Å; Zn has 5 O at 1.95–2.11 Å; W has 4 to 6 O at 1.73–2.09 Å, not counting any longer bonds.

The relaxation of S22 on the coarser k-mesh, printed by the script:
step   energy/eV  volume/Å³  force/(eV/Å)  pressure/GPa  cycles
   1  -607.24322    442.748          0.48         0.939      10
   2  -607.28312    442.315        0.0756         0.079      11
   3  -607.28494    442.414        0.0306        -0.111      14

VASP's OSZICAR for S22, on the final 4×4×3 k-mesh:
       N       E                     dE             d eps       ncg     rms          rms(c)
DAV:   1    -0.607461238418E+03   -0.60746E+03   -0.96137E+00 15088   0.226E+01    0.102E+02
DAV:   2    -0.607282588630E+03    0.17865E+00   -0.88167E-01 16520   0.191E+01    0.644E+01
DAV:   3    -0.607303179549E+03   -0.20591E-01   -0.23647E-01 17328   0.993E+00    0.133E+00
DAV:   4    -0.607286833239E+03    0.16346E-01   -0.51541E-02 17968   0.444E+00    0.909E-01
DAV:   5    -0.607286869196E+03   -0.35957E-04   -0.16283E-02 16576   0.615E-01    0.851E-01
DAV:   6    -0.607286907647E+03   -0.38450E-04   -0.14435E-03 17472   0.471E-01    0.245E-01
DAV:   7    -0.607287108043E+03   -0.20040E-03   -0.57919E-04 16648   0.123E-01    0.154E-01
DAV:   8    -0.607287089573E+03    0.18470E-04   -0.12483E-04 14032   0.124E-01    0.356E-02
DAV:   9    -0.607287085494E+03    0.40799E-05   -0.47961E-05  9360   0.397E-02
   1 F= -.60728709E+03 E0= -.60728709E+03  d E =-.258079E-11

S27, as DFT relaxed it:
P1; a 4.971, b 9.133, c 14.886, α 85.9, β 81.1, γ 79.4
Al 0.477 0.266 0.099
Al 0.082 0.570 0.189
Al 0.141 0.285 0.433
Al 0.746 0.580 0.522
Al 0.811 0.272 0.766
Al 0.416 0.577 0.855
Zn 0.413 0.010 0.355
Zn 0.304 0.024 0.659
Zn 0.962 0.018 0.998
W 0.766 0.688 0.008
W 0.637 0.348 0.276
W 0.239 0.930 0.186
W 0.441 0.681 0.339
W 0.300 0.363 0.610
W 0.906 0.936 0.516
W 0.100 0.694 0.675
W 0.969 0.358 0.941
W 0.566 0.937 0.854
O 0.740 0.544 0.239
O 0.559 0.843 0.267
O 0.778 0.248 0.176
O 0.663 0.500 0.014
O 0.512 0.786 0.088
O 0.753 0.219 0.002
O 0.192 0.715 0.237
O 0.325 0.405 0.182
O 0.407 0.083 0.136
O 0.221 0.316 0.017
O 0.970 0.938 0.120
O 0.041 0.638 0.076
O 0.069 0.012 0.287
O 0.406 0.557 0.573
O 0.214 0.859 0.600
O 0.441 0.266 0.509
O 0.331 0.493 0.350
O 0.196 0.789 0.420
O 0.411 0.220 0.338
O 0.859 0.727 0.569
O 0.984 0.414 0.519
O 0.095 0.088 0.471
O 0.885 0.315 0.353
O 0.665 0.942 0.441
O 0.716 0.636 0.408
O 0.691 0.021 0.610
O 0.075 0.553 0.905
O 0.878 0.856 0.936
O 0.110 0.258 0.842
O 0.996 0.506 0.682
O 0.848 0.795 0.754
O 0.085 0.222 0.669
O 0.525 0.723 0.903
O 0.657 0.412 0.849
O 0.737 0.091 0.810
O 0.553 0.320 0.685
O 0.320 0.941 0.780
O 0.375 0.645 0.743
O 0.349 0.015 0.950
Al has 4 or 5 O at 1.74–2.00 Å; Zn has 4 or 5 O at 1.91–2.22 Å; W has 4 or 5 O at 1.74–2.10 Å, not counting any longer bonds.

The relaxation of S27 on the coarser k-mesh, printed by the script:
step   energy/eV  volume/Å³  force/(eV/Å)  pressure/GPa  cycles
   1   -910.7401     656.85        0.5117         0.916       9
   2   -910.7868    654.331        0.1064         -0.08      13
   3  -910.78947    655.541        0.1196        -0.126      12
   4  -910.79387    655.124        0.0501         0.023      14
   5  -910.79288    654.408        0.0507         0.009      14
   6  -910.79538     654.92        0.0225         0.155      37
   7  -910.79527     655.75        0.0147        -0.087      18

VASP's OSZICAR for S27, on the final 5×3×2 k-mesh:
       N       E                     dE             d eps       ncg     rms          rms(c)
DAV:   1    -0.910920327300E+03   -0.91092E+03   -0.13988E+01 14100   0.258E+01    0.122E+02
DAV:   2    -0.910788433874E+03    0.13189E+00   -0.96965E-01 15375   0.205E+01    0.770E+01
DAV:   3    -0.910810027428E+03   -0.21594E-01   -0.28624E-01 15540   0.705E+00    0.182E+00
DAV:   4    -0.910795930721E+03    0.14097E-01   -0.63602E-02 15960   0.470E+00    0.780E-01
DAV:   5    -0.910796688013E+03   -0.75729E-03   -0.17579E-02 15225   0.100E+00    0.696E-01
DAV:   6    -0.910796648000E+03    0.40013E-04   -0.23860E-03 15840   0.369E-01    0.327E-01
DAV:   7    -0.910796690540E+03   -0.42540E-04   -0.65613E-04 13425   0.152E-01    0.763E-02
DAV:   8    -0.910796666717E+03    0.23823E-04   -0.20931E-04 13665   0.857E-02    0.642E-02
DAV:   9    -0.910796661596E+03    0.51204E-05   -0.27007E-05  7095   0.367E-02
   1 F= -.91079666E+03 E0= -.91079666E+03  d E =-.129929E-17

S28, as DFT relaxed it:
P1; a 4.998, b 9.072, c 9.987, α 101.1, β 99.6, γ 90.2
Al 0.287 0.720 0.281
Al 0.572 0.418 0.129
Al 0.983 0.993 0.985
Al 0.575 0.423 0.635
Zn 0.995 0.978 0.482
Zn 0.277 0.725 0.783
W 0.026 0.312 0.387
W 0.807 0.641 0.446
W 0.555 0.064 0.213
W 0.042 0.319 0.883
W 0.813 0.646 0.956
W 0.569 0.066 0.708
O 0.718 0.441 0.485
O 0.808 0.138 0.400
O 0.504 0.739 0.468
O 0.048 0.496 0.335
O 0.268 0.206 0.302
O 0.993 0.780 0.368
O 0.714 0.274 0.212
O 0.544 0.582 0.248
O 0.432 0.906 0.271
O 0.058 0.677 0.115
O 0.320 0.055 0.054
O 0.237 0.354 0.056
O 0.835 0.988 0.134
O 0.731 0.442 0.987
O 0.836 0.138 0.906
O 0.525 0.733 0.003
O 0.074 0.506 0.843
O 0.286 0.218 0.798
O 0.977 0.808 0.893
O 0.732 0.279 0.714
O 0.579 0.585 0.761
O 0.437 0.926 0.783
O 0.018 0.685 0.608
O 0.354 0.059 0.547
O 0.235 0.362 0.556
O 0.856 0.980 0.649
Al has 4 or 5 O at 1.74–1.97 Å; Zn has 4 or 5 O at 1.90–2.33 Å; W has 4 to 6 O at 1.73–2.12 Å, not counting any longer bonds.

The relaxation of S28 on the coarser k-mesh, printed by the script:
step   energy/eV  volume/Å³  force/(eV/Å)  pressure/GPa  cycles
   1  -607.08831    438.475        0.5606         0.957      12
   2  -607.12258    437.879        0.0927        -0.027      13
   3  -607.12377    437.938        0.0378        -0.023      16

VASP's OSZICAR for S28, on the final 5×3×3 k-mesh:
       N       E                     dE             d eps       ncg     rms          rms(c)
DAV:   1    -0.607295714180E+03   -0.60730E+03   -0.91183E+00 14256   0.322E+01    0.103E+02
DAV:   2    -0.607121523100E+03    0.17419E+00   -0.10205E+00 14176   0.287E+01    0.640E+01
DAV:   3    -0.607170964563E+03   -0.49441E-01   -0.20287E-01 14984   0.978E+00    0.241E+00
DAV:   4    -0.607122520308E+03    0.48444E-01   -0.83766E-02 15512   0.575E+00    0.621E-01
DAV:   5    -0.607124771364E+03   -0.22511E-02   -0.25992E-02 14704   0.725E-01    0.112E+00
DAV:   6    -0.607124623311E+03    0.14805E-03   -0.17205E-03 15208   0.343E-01    0.515E-01
DAV:   7    -0.607124751827E+03   -0.12852E-03   -0.11744E-03 15376   0.269E-01    0.168E-01
DAV:   8    -0.607124722783E+03    0.29044E-04   -0.17387E-04 13016   0.130E-01    0.168E-01
DAV:   9    -0.607124711782E+03    0.11001E-04   -0.69140E-05  9960   0.562E-02
   1 F= -.60712471E+03 E0= -.60712471E+03  d E =-.881957E-11

S29, as DFT relaxed it:
P1; a 7.327, b 7.345, c 10.046, α 98.4, β 102.0, γ 119.4
Al 0.763 0.012 0.980
Al 0.212 0.284 0.979
Al 0.025 0.830 0.955
Al 0.332 0.717 0.982
Zn 0.094 0.239 0.482
Zn 0.760 0.562 0.481
W 0.320 0.986 0.731
W 0.248 0.018 0.248
W 0.500 0.493 0.749
W 0.815 0.308 0.735
W 0.716 0.687 0.209
W 0.041 0.500 0.215
O 0.910 0.188 0.867
O 0.632 0.834 0.094
O 0.804 0.251 0.095
O 0.308 0.933 0.082
O 0.184 0.040 0.862
O 0.749 0.768 0.865
O 0.022 0.994 0.322
O 0.266 0.178 0.638
O 0.690 0.464 0.644
O 0.878 0.566 0.314
O 0.289 0.829 0.322
O 0.543 0.038 0.644
O 0.038 0.605 0.862
O 0.464 0.898 0.869
O 0.331 0.478 0.874
O 0.212 0.528 0.090
O 0.064 0.083 0.074
O 0.494 0.419 0.106
O 0.928 0.284 0.600
O 0.374 0.554 0.612
O 0.143 0.404 0.340
O 0.656 0.724 0.369
O 0.089 0.750 0.609
O 0.478 0.269 0.356
O 0.935 0.699 0.107
O 0.600 0.319 0.842
Al has 6 O at 1.81–1.98 Å; Zn has 5 O at 1.95–2.15 Å; W has 4 to 6 O at 1.74–2.10 Å, not counting any longer bonds.

The relaxation of S29 on the coarser k-mesh, printed by the script:
step   energy/eV  volume/Å³  force/(eV/Å)  pressure/GPa  cycles
   1  -607.17345    441.449        0.4471         0.943       9
   2  -607.21236    441.055         0.176         0.019      15
   3  -607.21228    440.806        0.1283        -0.188      11
   4  -607.21979    441.059        0.0463        -0.019      14
   5  -607.22012    441.091        0.0351         0.045      17

VASP's OSZICAR for S29, on the final 4×4×3 k-mesh:
       N       E                     dE             d eps       ncg     rms          rms(c)
DAV:   1    -0.607392474971E+03   -0.60739E+03   -0.97437E+00 15264   0.250E+01    0.102E+02
DAV:   2    -0.607217497518E+03    0.17498E+00   -0.92577E-01 16496   0.214E+01    0.643E+01
DAV:   3    -0.607241366083E+03   -0.23869E-01   -0.22253E-01 17448   0.101E+01    0.165E+00
DAV:   4    -0.607222087245E+03    0.19279E-01   -0.55805E-02 17760   0.473E+00    0.777E-01
DAV:   5    -0.607222109538E+03   -0.22293E-04   -0.15967E-02 15056   0.591E-01    0.906E-01
DAV:   6    -0.607222179017E+03   -0.69479E-04   -0.15360E-03 17744   0.424E-01    0.267E-01
DAV:   7    -0.607222374803E+03   -0.19579E-03   -0.49413E-04 16688   0.125E-01    0.109E-01
DAV:   8    -0.607222377028E+03   -0.22245E-05   -0.65472E-05 11616   0.911E-02
   1 F= -.60722238E+03 E0= -.60722238E+03  d E =-.720624E-23

S50, as DFT relaxed it:
P-1; a 7.598, b 8.104, c 8.572, α 63.9, β 70.2, γ 78.8
Al 2i 0.594 0.611 0.040
Al 2i 0.076 0.616 0.033
Zn 2i 0.232 0.622 0.652
W 2i 0.736 0.596 0.658
W 2i 0.940 0.978 0.211
W 2i 0.444 0.980 0.210
O 2i 0.998 0.836 0.066
O 2i 0.826 0.049 0.781
O 2i 0.478 0.567 0.726
O 2i 0.222 0.542 0.462
O 2i 0.662 0.426 0.936
O 2i 0.885 0.207 0.213
O 2i 0.352 0.216 0.208
O 2i 0.827 0.816 0.446
O 2i 0.522 0.828 0.078
O 2i 0.319 0.992 0.817
O 2i 0.952 0.541 0.727
O 2i 0.164 0.436 0.938
O 2i 0.621 0.164 0.560
Al has 6 O at 1.84–2.03 Å; Zn has 6 O at 2.03–2.18 Å; W has 4 to 6 O at 1.74–2.12 Å, not counting any longer bonds.

The relaxation of S50 on the coarser k-mesh, printed by the script:
step   energy/eV  volume/Å³  force/(eV/Å)  pressure/GPa  cycles
   1  -607.07612    446.985          0.56         0.989      10
   2  -607.12796    445.024        0.2094        -0.125      13
   3  -607.09621    446.278         0.215        -0.461      14
   4  -607.13541    445.336        0.1194         0.063      12
   5  -607.12465    445.529        0.1419         0.113      12
   6  -607.14364    445.328        0.0525         0.039      12
   7   -607.1442    445.252        0.0238         0.011      16

VASP's OSZICAR for S50, on the final 3×3×3 k-mesh:
       N       E                     dE             d eps       ncg     rms          rms(c)
DAV:   1    -0.607327087555E+03   -0.60733E+03   -0.97031E+00  8656   0.295E+01    0.100E+02
DAV:   2    -0.607165124563E+03    0.16196E+00   -0.92044E-01  8840   0.247E+01    0.618E+01
DAV:   3    -0.607195666981E+03   -0.30542E-01   -0.23287E-01  9440   0.858E+00    0.319E+00
DAV:   4    -0.607171227431E+03    0.24440E-01   -0.61430E-02  9432   0.486E+00    0.529E-01
DAV:   5    -0.607171625553E+03   -0.39812E-03   -0.18766E-02  9184   0.763E-01    0.633E-01
DAV:   6    -0.607171677307E+03   -0.51754E-04   -0.14105E-03  9184   0.316E-01    0.254E-01
DAV:   7    -0.607171885898E+03   -0.20859E-03   -0.69014E-04  8872   0.191E-01    0.797E-02
DAV:   8    -0.607171905264E+03   -0.19367E-04   -0.10566E-04  7400   0.753E-02    0.600E-02
DAV:   9    -0.607171900725E+03    0.45391E-05   -0.66121E-05  6416   0.541E-02
   1 F= -.60717190E+03 E0= -.60717190E+03  d E =-.402514E-23

Al2WO6, as DFT relaxed it:
P42/mnm; a 4.475, b 4.475, c 8.593, α 90.0, β 90.0, γ 90.0
Al 4e 0.000 0.000 0.336
W 2a 0.000 0.000 0.000
O 8j 0.301 0.301 0.333
O 4f 0.305 0.305 0.000
Al has 6 O at 1.87–1.92 Å; W has 6 O at 1.90–1.93 Å.

The relaxation of Al2WO6 on the coarser k-mesh, printed by the script:
step   energy/eV  volume/Å³  force/(eV/Å)  pressure/GPa  cycles
   1  -254.67168    173.338        0.1019         -1.88      10
   2  -254.68006    172.035        0.0104        -0.087      11

VASP's OSZICAR for Al2WO6, on the final 5×5×3 k-mesh:
       N       E                     dE             d eps       ncg     rms          rms(c)
DAV:   1    -0.254813730021E+03   -0.25481E+03   -0.42744E+00  2448   0.142E+01    0.602E+01
DAV:   2    -0.254688971785E+03    0.12476E+00   -0.30969E-01  3072   0.483E+00    0.327E+01
DAV:   3    -0.254705832545E+03   -0.16861E-01   -0.80523E-02  2960   0.268E+00    0.769E+00
DAV:   4    -0.254680192149E+03    0.25640E-01   -0.25249E-02  2968   0.164E+00    0.935E-01
DAV:   5    -0.254681430539E+03   -0.12384E-02   -0.56075E-03  2840   0.435E-01    0.527E-01
DAV:   6    -0.254681409792E+03    0.20747E-04   -0.39624E-04  2976   0.152E-01    0.353E-01
DAV:   7    -0.254681465933E+03   -0.56141E-04   -0.19571E-04  3040   0.916E-02    0.291E-01
DAV:   8    -0.254681419640E+03    0.46293E-04   -0.25299E-05  2424   0.519E-02    0.146E-01
DAV:   9    -0.254681431223E+03   -0.11583E-04   -0.16579E-06  1312   0.114E-02    0.541E-03
DAV:  10    -0.254681429776E+03    0.14471E-05   -0.37717E-07  1248   0.566E-03
   1 F= -.25468143E+03 E0= -.25468143E+03  d E =-.565334E-38

Al2O3, as DFT relaxed it:
R-3c; a 4.750, b 4.750, c 12.962, α 90.0, β 90.0, γ 120.0
Al 12c 0.667 0.333 0.481
O 18e 0.694 0.000 0.250
Al has 6 O at 1.85–1.96 Å.

The relaxation of Al2O3 on the coarser k-mesh, printed by the script:
step  energy/eV  volume/Å³  force/(eV/Å)  pressure/GPa  cycles
   1  -95.09897     85.139        0.0193        -2.192       9
   2  -95.10405     84.405        0.0027         0.053      11

VASP's OSZICAR for Al2O3, on the final 6×6×5 k-mesh:
       N       E                     dE             d eps       ncg     rms          rms(c)
DAV:   1    -0.951247590285E+02   -0.95125E+02   -0.14005E+00  5808   0.100E+01    0.204E+00
DAV:   2    -0.951063891540E+02    0.18370E-01   -0.93518E-02  7480   0.313E+00    0.209E+00
DAV:   3    -0.951045812356E+02    0.18079E-02   -0.14367E-02  7432   0.846E-01    0.112E+00
DAV:   4    -0.951053609927E+02   -0.77976E-03   -0.23137E-03  7168   0.654E-01    0.397E-01
DAV:   5    -0.951053893801E+02   -0.28387E-04   -0.86009E-04  7304   0.222E-01    0.288E-02
DAV:   6    -0.951053869635E+02    0.24166E-05   -0.63344E-05  7064   0.652E-02    0.154E-02
DAV:   7    -0.951054035488E+02   -0.16585E-04   -0.38110E-06  4368   0.321E-02    0.755E-03
DAV:   8    -0.951053987985E+02    0.47503E-05   -0.28282E-06  3520   0.109E-02    0.133E-03
DAV:   9    -0.951053988915E+02   -0.93028E-07   -0.26636E-07  3520   0.839E-03
   1 F= -.95105399E+02 E0= -.95105399E+02  d E =-.128603E-16

Zn3W2O9, as DFT relaxed it:
P21/m; a 7.721, b 7.117, c 8.299, α 90.0, β 117.6, γ 90.0
Zn 2e 0.095 0.250 0.758
Zn 2e 0.354 0.250 0.198
Zn 2a 0.000 0.500 0.000
W 2e 0.832 0.250 0.277
W 2e 0.541 0.250 0.697
O 2e 0.675 0.750 0.280
O 2e 0.528 0.750 0.538
O 4f 0.934 0.452 0.226
O 2e 0.426 0.750 0.859
O 2e 0.093 0.250 0.991
O 4f 0.687 0.048 0.804
O 2e 0.116 0.750 0.491
Zn has 5 or 6 O at 1.93–2.23 Å; W has 4 O at 1.77–1.79 Å.

The relaxation of Zn3W2O9 on the coarser k-mesh, printed by the script:
step   energy/eV  volume/Å³  force/(eV/Å)  pressure/GPa  cycles
   1  -423.80247    416.691        0.2539        -0.113      14
   2  -423.77106    408.739        0.2624           0.7      34
   3  -423.83191     411.23        0.0775         1.038      13
   4  -423.83968    413.044        0.1281        -0.556      17
   5  -423.85273    412.231        0.1516        -0.666      18
   6  -423.86834    409.238        0.3849         -1.45      16
   7  -423.88644    408.085        0.2597        -0.443      19
   8   -423.8949    404.555         0.098         0.082      13
   9  -423.89636    404.036        0.1172        -0.025      13
  10  -423.89694    404.093        0.0194         0.206      16
  11  -423.89662    404.878        0.0458        -0.054      19
  12  -423.89697    404.501        0.0091        -0.269      13
  13  -423.89692    404.197        0.0147        -0.055      28

VASP's OSZICAR for Zn3W2O9, on the final 3×4×3 k-mesh:
       N       E                     dE             d eps       ncg     rms          rms(c)
DAV:   1    -0.424342928843E+03   -0.42434E+03   -0.67666E+00  7048   0.320E+01    0.796E+01
DAV:   2    -0.423886211160E+03    0.45672E+00   -0.12876E+00  7264   0.316E+01    0.468E+01
DAV:   3    -0.423951691544E+03   -0.65480E-01   -0.31295E-01  7600   0.121E+01    0.727E+00
DAV:   4    -0.423892147762E+03    0.59544E-01   -0.10665E-01  7832   0.616E+00    0.650E-01
DAV:   5    -0.423896320560E+03   -0.41728E-02   -0.45794E-02  7984   0.232E+00    0.736E-01
DAV:   6    -0.423896201426E+03    0.11913E-03   -0.48573E-03  7016   0.719E-01    0.557E-01
DAV:   7    -0.423895913524E+03    0.28790E-03   -0.24535E-03  7808   0.547E-01    0.241E-01
DAV:   8    -0.423896126510E+03   -0.21299E-03   -0.92890E-04  7936   0.403E-01    0.268E-01
DAV:   9    -0.423896068463E+03    0.58047E-04   -0.11455E-04  6776   0.183E-01    0.809E-02
DAV:  10    -0.423896047529E+03    0.20934E-04   -0.15054E-04  7320   0.133E-01    0.532E-02
DAV:  11    -0.423896055018E+03   -0.74889E-05   -0.26637E-05  3784   0.724E-02
   1 F= -.42389606E+03 E0= -.42389606E+03  d E =-.655472E-57

Al10ZnO16, as DFT relaxed it:
R3m; a 5.645, b 5.645, c 27.039, α 90.0, β 90.0, γ 120.0
Al 3a 0.333 0.667 0.168
Al 3a 0.000 0.000 0.308
Al 9b 0.502 0.004 0.253
Al 9b 0.677 0.838 0.079
Al 3a 0.667 0.333 0.144
Al 3a 0.667 0.333 0.023
Zn 3a 0.000 0.000 0.190
O 9b 0.187 0.813 0.212
O 3a 0.333 0.667 0.044
O 9b 0.337 0.169 0.286
O 3a 0.667 0.333 0.211
O 9b 0.487 0.975 0.124
O 9b 0.833 0.167 0.047
O 3a 0.333 0.667 0.291
O 3a 0.000 0.000 0.117
Al has 4 or 6 O at 1.74–2.01 Å; Zn has 4 O at 1.92–1.97 Å.

The relaxation of Al10ZnO16 on the coarser k-mesh, printed by the script:
step   energy/eV  volume/Å³  force/(eV/Å)  pressure/GPa  cycles
   1   -254.8441    250.503        0.1086         -1.55      11
   2  -254.85341    248.692        0.0125         0.009      12

VASP's OSZICAR for Al10ZnO16, on the final 5×5×3 k-mesh:
       N       E                     dE             d eps       ncg     rms          rms(c)
DAV:   1    -0.254876848283E+03   -0.25488E+03   -0.53738E+00  7696   0.310E+01    0.372E+00
DAV:   2    -0.254859494083E+03    0.17354E-01   -0.46865E-01  8504   0.217E+01    0.340E+00
DAV:   3    -0.254855926202E+03    0.35679E-02   -0.66648E-02  9400   0.230E+00    0.196E+00
DAV:   4    -0.254856820674E+03   -0.89447E-03   -0.92123E-03  9336   0.220E+00    0.247E-01
DAV:   5    -0.254856566488E+03    0.25419E-03   -0.26648E-03  8576   0.731E-01    0.158E-01
DAV:   6    -0.254856638990E+03   -0.72502E-04   -0.51484E-04  9136   0.174E-01    0.463E-02
DAV:   7    -0.254856609613E+03    0.29378E-04   -0.90103E-05  8688   0.131E-01    0.732E-02
DAV:   8    -0.254856632939E+03   -0.23327E-04   -0.11993E-05  5016   0.622E-02    0.141E-02
DAV:   9    -0.254856630394E+03    0.25453E-05   -0.12677E-05  3984   0.563E-02
   1 F= -.25485663E+03 E0= -.25485663E+03  d E =-.313143E-21
